# Charges and bonding: Li2Pb3XeO9, polymorph S667

Calculated with VASP (r²SCAN+rVV10, r²SCAN and HSE06).

The nominal charges in Li2Pb3XeO9 are Li +1, Pb +4, Xe +4 and O -2.

Charges and bonding of Li2Pb3XeO9 in polymorph S667
Structure: S667 (P1), 30 atoms
Spins: collinear, with opposed sublattices, the lowest order found in this cell; U − J: none
Method: Bader basins of the density in r²SCAN with rVV10, by critic2

Bader charges (e) and basin volumes (Å³), as each element's mean (± is the change with lighter settings and to HSE06, and at least 0.01)
Li: +0.89 ± 0.01, nominal charge +1, volume 3.2
Pb: +1.56 ± 0.03, nominal charge +4, volume 25.3, sites from +1.23 to +2.11
Xe: +0.01 ± 0.01, nominal charge +4, volume 58.4
O: -0.72 ± 0.01, nominal charge -2, volume 16.2, sites from -1.35 to -0.01
Nominal charges are assumed with the formula, for every polymorph alike, and need not be this structure's oxidation states

Hirshfeld charges (e), as each element's mean
Li +0.13, Pb +0.49, Xe +0.10, O -0.21

Least density on the line between neighbours (e/Å³), as a mean, with their mean distance and the ELF there
O–O: 3.69 at 1.21 Å, ELF 0.82
Pb–O: 0.54 at 2.24 Å, ELF 0.24
Li–O: 0.16 at 2.07 Å, ELF 0.02
Li–Pb: 0.07 at 3.05 Å, ELF 0.02
Li–Li: 0.07 at 2.68 Å, ELF 0.03
Xe–O: 0.04 at 3.55 Å, ELF 0.02
Pb–Xe: 0.03 at 4.15 Å, ELF 0.03
Xe–Xe: 0.03 at 4.27 Å, ELF 0.02

Range of the smooth density's electrostatic energy at the nuclei, among each element's sites (eV; not core levels: no exchange, correlation or one-centre terms)
Li 0.45, Pb 0.16, Xe 0.02, O 5.81

Moments of 0.1 μB or more, in spheres (radii O 0.55 Å; the spin outside is missed, so projected moments can be larger)
O +0.57, -0.58, -0.57, +0.58, -0.56, +0.57, +0.57, -0.56

Wall time and hardware
r²SCAN+rVV10, self-consistent (for the charges), in VASP at 600 eV, 30 atoms of S667 (P1), 12 k-points, 144 bands: 1582 s on 16 CPU cores (AMD EPYC)
r²SCAN+rVV10, ELF of converged orbitals (for the charges), in VASP at 600 eV, 30 atoms of S667 (P1), 12 k-points, 144 bands: 19 s on 16 CPU cores (AMD EPYC)
r²SCAN, self-consistent (for the charges' error bars), in VASP at 500 eV, 30 atoms of S667 (P1), 4 k-points, 143 bands: 458 s on 16 CPU cores (AMD EPYC)
HSE06, self-consistent from converged r²SCAN orbitals (for the charges' error bars), in VASP at 500 eV, 30 atoms of S667 (P1), 4 k-points, 128 bands: 1788 s on 16 CPU cores (AMD EPYC)
Bader basins in critic2, 30 atoms of S667 (P1), grid 96×144×240: 13.0 s with 16 CPU threads (AMD EPYC)
Hirshfeld charges in critic2, 30 atoms of S667 (P1), grid 96×144×240: 29.4 s with 16 CPU threads (AMD EPYC)
